# More states and competing phases in DFT: Sr3V5F26

DFT here is VASP in r²SCAN+rVV10.

S163, as DFT relaxed it:
P1; a 4.764, b 9.693, c 10.111, α 67.0, β 89.1, γ 86.7
Sr 0.558 0.665 0.613
Sr 0.541 0.213 0.638
Sr 0.434 0.962 0.164
V 0.621 0.547 0.053
V 0.982 0.569 0.381
V 0.114 0.858 0.894
V 0.033 0.045 0.416
V 0.922 0.313 0.884
F 0.321 0.017 0.873
F 0.219 0.079 0.559
F 0.245 0.687 0.275
F 0.006 0.502 0.801
F 0.486 0.568 0.883
F 0.744 0.736 0.342
F 0.863 0.018 0.260
F 0.309 0.885 0.424
F 0.222 0.222 0.996
F 0.280 0.818 0.755
F 0.358 0.458 0.161
F 0.844 0.891 0.544
F 0.741 0.145 0.972
F 0.261 0.159 0.285
F 0.164 0.391 0.438
F 0.437 0.741 0.022
F 0.759 0.181 0.424
F 0.828 0.544 0.216
F 0.919 0.671 0.947
F 0.819 0.375 0.052
F 0.579 0.380 0.771
F 0.673 0.473 0.493
F 0.041 0.267 0.732
F 0.966 0.869 0.054
F 0.103 0.600 0.539
F 0.826 0.969 0.782
Sr has 9 or 10 F at 2.39–2.86 Å; V has 6 F at 1.70–2.06 Å.

The relaxation of S163 on the coarser k-mesh, printed by the script:
step   energy/eV  volume/Å³  force/(eV/Å)  pressure/GPa  cycles
   1  -328.77205    435.716        0.5186         1.063      35
   2  -328.77184    427.057        0.5605         1.756      16
   3  -328.82678    430.997         0.211          0.07      16
   4   -328.8391    427.882        0.3052        -0.223      17
   5  -328.84683    427.144        0.3324        -0.197      16
   6  -328.85242    429.517        0.1538        -0.023      17
   7  -328.85696    430.831        0.0986         0.039      17
   8  -328.86298    428.661        0.0682        -0.001      17
   9  -328.86222    427.961        0.1044         0.052      19
  10   -328.8661    429.353        0.0474         0.033      18
  11  -328.86655    429.208        0.0301         0.009      19

VASP's OSZICAR for S163, on the final 5×3×3 k-mesh:
       N       E                     dE             d eps       ncg     rms          rms(c)
DAV:   1     0.748414763574E+04    0.74841E+04   -0.13363E+05 17800   0.204E+03
DAV:   2     0.119967499416E+04   -0.62845E+04   -0.60402E+04 22542   0.116E+03
DAV:   3    -0.211309471637E+03   -0.14110E+04   -0.12971E+04 30706   0.578E+02
DAV:   4    -0.475382480714E+03   -0.26407E+03   -0.25648E+03 32456   0.329E+02
DAV:   5    -0.504998654001E+03   -0.29616E+02   -0.28847E+02 32752   0.985E+01
DAV:   6    -0.508976815198E+03   -0.39782E+01   -0.38409E+01 32496   0.417E+01    0.510E+01
DAV:   7    -0.341615840580E+03    0.16736E+03   -0.96034E+01 29776   0.792E+01    0.357E+01
DAV:   8    -0.332910168687E+03    0.87057E+01   -0.10888E+02 31648   0.492E+01    0.320E+01
DAV:   9    -0.330398911805E+03    0.25113E+01   -0.26955E+01 31896   0.416E+01    0.279E+01
DAV:  10    -0.329671578800E+03    0.72733E+00   -0.70146E+00 31384   0.184E+01    0.262E+01
DAV:  11    -0.329027477476E+03    0.64410E+00   -0.19800E+00 31472   0.827E+00    0.241E+01
DAV:  12    -0.328345150577E+03    0.68233E+00   -0.36066E-01 30624   0.829E+00    0.195E+01
DAV:  13    -0.328819724523E+03   -0.47457E+00   -0.72554E+00 30456   0.173E+01    0.179E+01
DAV:  14    -0.328479297348E+03    0.34043E+00   -0.35048E+00 31526   0.130E+01    0.103E+01
DAV:  15    -0.328667664679E+03   -0.18837E+00   -0.56382E-01 30640   0.712E+00    0.604E+00
DAV:  16    -0.328850932643E+03   -0.18327E+00   -0.39521E-01 31550   0.642E+00    0.645E+00
DAV:  17    -0.328860198081E+03   -0.92654E-02   -0.23205E-01 31792   0.505E+00    0.289E+00
DAV:  18    -0.328864373572E+03   -0.41755E-02   -0.13704E-01 32200   0.347E+00    0.224E+00
DAV:  19    -0.328869954476E+03   -0.55809E-02   -0.25426E-02 32576   0.187E+00    0.185E+00
DAV:  20    -0.328875510764E+03   -0.55563E-02   -0.20421E-02 31976   0.180E+00    0.142E+00
DAV:  21    -0.328873753935E+03    0.17568E-02   -0.19473E-02 31776   0.156E+00    0.991E-01
DAV:  22    -0.328872553777E+03    0.12002E-02   -0.54823E-03 32568   0.864E-01    0.828E-01
DAV:  23    -0.328871183082E+03    0.13707E-02   -0.42345E-03 31000   0.902E-01    0.582E-01
DAV:  24    -0.328870210783E+03    0.97230E-03   -0.32635E-03 32048   0.572E-01    0.489E-01
DAV:  25    -0.328869728048E+03    0.48273E-03   -0.87805E-04 32080   0.282E-01    0.429E-01
DAV:  26    -0.328868893875E+03    0.83417E-03   -0.43718E-04 21960   0.283E-01    0.370E-01
DAV:  27    -0.328867817500E+03    0.10764E-02   -0.17180E-03 31048   0.422E-01    0.290E-01
DAV:  28    -0.328867116932E+03    0.70057E-03   -0.16340E-03 31024   0.465E-01    0.216E-01
DAV:  29    -0.328866756844E+03    0.36009E-03   -0.97136E-04 27520   0.471E-01    0.123E-01
DAV:  30    -0.328866722135E+03    0.34710E-04   -0.14707E-03 31528   0.369E-01    0.787E-02
DAV:  31    -0.328866745680E+03   -0.23545E-04   -0.36081E-04 29704   0.150E-01    0.672E-02
DAV:  32    -0.328866735008E+03    0.10672E-04   -0.26540E-05 14176   0.709E-02    0.575E-02
DAV:  33    -0.328866720074E+03    0.14934E-04   -0.30968E-05 13760   0.882E-02    0.447E-02
DAV:  34    -0.328866710106E+03    0.99685E-05   -0.19560E-05 11608   0.554E-02
   1 F= -.32886671E+03 E0= -.32886671E+03  d E =-.119317E-07  mag=     5.0001
